# A comparison of methods: HfMo3F22 (part 2 of 2)

The nominal charges in HfMo3F22 are Hf +4, Mo +6 and F -1.

VASP's OUTCAR for polymorph S16, relaxed in r2SCAN+rVV10
  FREE ENERGIE OF THE ION-ELECTRON SYSTEM (eV)
  ---------------------------------------------------
  free  energy   TOTEN  =      -531.15663043 eV
  energy  without entropy=     -531.15663043  energy(sigma->0) =     -531.15663043
  in kB      -4.40342    -4.09454    -4.03824    -0.17444    -0.02038     0.05137
  external pressure =       -4.18 kB  Pullay stress =        0.00 kB
 VOLUME and BASIS-vectors are now :
 -----------------------------------------------------------------------------
  energy-cutoff  :      600.00
  volume of cell :      718.52
      direct lattice vectors                 reciprocal lattice vectors
     4.970310993 -0.007365202 -0.006841468     0.201330334  0.055069650  0.039285547
    -2.491590389  9.103709078  0.007500357     0.000190307  0.109880974  0.019964956
    -2.311672330 -2.882754585 15.887828815     0.000086605 -0.000028159  0.062948754
  length of vectors
     4.970321158  9.438516721 16.311873204     0.212390969  0.111680187  0.062948820

VASP's OUTCAR for polymorph S5, relaxed in r2SCAN+D3(BJ)
  FREE ENERGIE OF THE ION-ELECTRON SYSTEM (eV)
  ---------------------------------------------------
  free  energy   TOTEN  =      -548.00694570 eV
  energy  without entropy=     -548.00694570  energy(sigma->0) =     -548.00694570
 Edisp (eV)   -2.25282
  in kB      -4.06177    -4.17956    -4.12796     0.06438     0.01644    -0.00270
  external pressure =       -4.12 kB  Pullay stress =        0.00 kB
 VOLUME and BASIS-vectors are now :
 -----------------------------------------------------------------------------
  energy-cutoff  :      600.00
  volume of cell :      751.48
      direct lattice vectors                 reciprocal lattice vectors
     5.339410757  0.010300068  0.001748289     0.187236960  0.024565441  0.006828471
    -0.960155619  7.318985773 -0.002561536    -0.000270645  0.136603068  0.021773292
    -0.299029670 -3.065007042 19.225776020    -0.000017062  0.000015966  0.052015785
  length of vectors
     5.339420978  7.381697509 19.470853872     0.188964991  0.138327682  0.052015790

VASP's OUTCAR for polymorph S5, relaxed in r2SCAN+D4
  FREE ENERGIE OF THE ION-ELECTRON SYSTEM (eV)
  ---------------------------------------------------
  free  energy   TOTEN  =      -547.61391413 eV
  energy  without entropy=     -547.61391413  energy(sigma->0) =     -547.61391413
  Edisp (eV):   -1.84231
  in kB      -3.84454    -3.93719    -3.89935     0.05019     0.00408     0.00345
  external pressure =       -3.89 kB  Pullay stress =        0.00 kB
 VOLUME and BASIS-vectors are now :
 -----------------------------------------------------------------------------
  energy-cutoff  :      600.00
  volume of cell :      757.70
      direct lattice vectors                 reciprocal lattice vectors
     5.352611435  0.011177578  0.002004921     0.186771056  0.024466180  0.006801364
    -0.961362459  7.339749268 -0.003079724    -0.000292586  0.136215226  0.021718594
    -0.299349761 -3.075034647 19.282047084    -0.000019467  0.000019212  0.051864475
  length of vectors
     5.352623481  7.402441933 19.528000106     0.188489469  0.137936111  0.051864482

VASP's OUTCAR for polymorph S5, relaxed in r2SCAN+rVV10
  FREE ENERGIE OF THE ION-ELECTRON SYSTEM (eV)
  ---------------------------------------------------
  free  energy   TOTEN  =      -531.19508525 eV
  energy  without entropy=     -531.19508525  energy(sigma->0) =     -531.19508525
  in kB      -5.33480    -5.26159    -5.24094    -0.06851    -0.01920    -0.03647
  external pressure =       -5.28 kB  Pullay stress =        0.00 kB
 VOLUME and BASIS-vectors are now :
 -----------------------------------------------------------------------------
  energy-cutoff  :      600.00
  volume of cell :      725.63
      direct lattice vectors                 reciprocal lattice vectors
     5.282682363 -0.016364620 -0.003922758     0.189379153  0.024641732  0.006795763
    -0.941504924  7.238149673 -0.008702744     0.000444448  0.138240910  0.021826256
    -0.291424206 -2.997152368 18.988992100     0.000039326  0.000068447  0.052673496
  length of vectors
     5.282709167  7.299131315 19.226275545     0.191096470  0.139954036  0.052673556

VASP's OUTCAR for polymorph S290, relaxed in r2SCAN+D3(BJ)
  FREE ENERGIE OF THE ION-ELECTRON SYSTEM (eV)
  ---------------------------------------------------
  free  energy   TOTEN  =      -547.61310211 eV
  energy  without entropy=     -547.61310211  energy(sigma->0) =     -547.61310211
 Edisp (eV)   -2.14098
  in kB      -4.68651    -4.02903    -3.77840    -0.10753     0.03741     0.04739
  external pressure =       -4.16 kB  Pullay stress =        0.00 kB
 VOLUME and BASIS-vectors are now :
 -----------------------------------------------------------------------------
  energy-cutoff  :      600.00
  volume of cell :      788.67
      direct lattice vectors                 reciprocal lattice vectors
     5.138995753 -0.002501882  0.002251732     0.194578843  0.003195166  0.030264798
    -0.206740704 12.546969285  0.004550536     0.000022261  0.079687203  0.037734960
    -1.806961287 -5.790224854 12.228634739    -0.000035837 -0.000030242  0.081755663
  length of vectors
     5.138996855 12.548673263 13.650323092     0.196944391  0.088170165  0.081755676

VASP's OUTCAR for polymorph S290, relaxed in r2SCAN+D4
  FREE ENERGIE OF THE ION-ELECTRON SYSTEM (eV)
  ---------------------------------------------------
  free  energy   TOTEN  =      -547.23796293 eV
  energy  without entropy=     -547.23796293  energy(sigma->0) =     -547.23796293
  Edisp (eV):   -1.73579
  in kB      -5.56430    -4.30045    -4.23940    -0.07952    -0.00822    -0.00325
  external pressure =       -4.70 kB  Pullay stress =        0.00 kB
 VOLUME and BASIS-vectors are now :
 -----------------------------------------------------------------------------
  energy-cutoff  :      600.00
  volume of cell :      803.27
      direct lattice vectors                 reciprocal lattice vectors
     5.193596703 -0.012811950  0.007927176     0.192507975  0.003548517  0.029856696
    -0.234159286 12.564316600  0.016506901     0.000139115  0.079543916  0.037416558
    -1.801038450 -5.782575306 12.299881677    -0.000124257 -0.000109038  0.081232138
  length of vectors
     5.193618555 12.566509248 13.710178917     0.194841820  0.087904794  0.081232307

VASP's OUTCAR for polymorph S290, relaxed in r2SCAN+rVV10
  FREE ENERGIE OF THE ION-ELECTRON SYSTEM (eV)
  ---------------------------------------------------
  free  energy   TOTEN  =      -530.70464726 eV
  energy  without entropy=     -530.70464726  energy(sigma->0) =     -530.70464726
  in kB      -4.67589    -5.57963    -5.36207    -0.03666     0.06739    -0.01472
  external pressure =       -5.21 kB  Pullay stress =        0.00 kB
 VOLUME and BASIS-vectors are now :
 -----------------------------------------------------------------------------
  energy-cutoff  :      600.00
  volume of cell :      764.34
      direct lattice vectors                 reciprocal lattice vectors
     5.075391701  0.008567590 -0.005404249     0.197055738  0.003461363  0.030477966
    -0.219133307 12.447933940  0.003105822    -0.000094915  0.080323414  0.038200656
    -1.770106328 -5.755887856 12.098340806     0.000088048 -0.000019074  0.082659770
  length of vectors
     5.075401810 12.449862988 13.514191492     0.199428812  0.088944646  0.082659819

VASP's OUTCAR for polymorph S254, relaxed in r2SCAN+D3(BJ)
  FREE ENERGIE OF THE ION-ELECTRON SYSTEM (eV)
  ---------------------------------------------------
  free  energy   TOTEN  =      -547.64695206 eV
  energy  without entropy=     -547.64695206  energy(sigma->0) =     -547.64695206
 Edisp (eV)   -2.16184
  in kB      -3.89701    -4.53956    -3.83896     0.15167    -0.00815    -0.03411
  external pressure =       -4.09 kB  Pullay stress =        0.00 kB
 VOLUME and BASIS-vectors are now :
 -----------------------------------------------------------------------------
  energy-cutoff  :      600.00
  volume of cell :      782.37
      direct lattice vectors                 reciprocal lattice vectors
     5.029342324  0.006454732 -0.006481588     0.198833138  0.003645471  0.003617630
    -0.224334191 12.234247800  0.001513324    -0.000058549  0.081732237  0.035962757
    -0.128759488 -5.594585366 12.714554530     0.000101368 -0.000007870  0.078647586
  length of vectors
     5.029350642 12.236304481 13.891575192     0.198899456  0.089294356  0.078647652

VASP's OUTCAR for polymorph S254, relaxed in r2SCAN+D4
  FREE ENERGIE OF THE ION-ELECTRON SYSTEM (eV)
  ---------------------------------------------------
  free  energy   TOTEN  =      -547.27083398 eV
  energy  without entropy=     -547.27083398  energy(sigma->0) =     -547.27083398
  Edisp (eV):   -1.75911
  in kB      -3.42300    -4.48370    -3.74306     0.07361    -0.12935    -0.21322
  external pressure =       -3.88 kB  Pullay stress =        0.00 kB
 VOLUME and BASIS-vectors are now :
 -----------------------------------------------------------------------------
  energy-cutoff  :      600.00
  volume of cell :      794.34
      direct lattice vectors                 reciprocal lattice vectors
     5.051863970  0.006118185 -0.013200948     0.197952446  0.003635118  0.003868797
    -0.226223872 12.322815102 -0.003442026    -0.000004555  0.081160225  0.035871897
    -0.145836357 -5.640583287 12.761810252     0.000204763  0.000025650  0.078372466
  length of vectors
     5.051884922 12.324891932 13.953538941     0.198023616  0.088734295  0.078372738

VASP's OUTCAR for polymorph S254, relaxed in r2SCAN+rVV10
  FREE ENERGIE OF THE ION-ELECTRON SYSTEM (eV)
  ---------------------------------------------------
  free  energy   TOTEN  =      -530.77162677 eV
  energy  without entropy=     -530.77162677  energy(sigma->0) =     -530.77162677
  in kB      -5.38499    -4.47669    -5.31413     0.02401    -0.03477     0.02791
  external pressure =       -5.06 kB  Pullay stress =        0.00 kB
 VOLUME and BASIS-vectors are now :
 -----------------------------------------------------------------------------
  energy-cutoff  :      600.00
  volume of cell :      755.90
      direct lattice vectors                 reciprocal lattice vectors
     4.980156005  0.003690093  0.008592702     0.200787429  0.004109985  0.003737040
    -0.246523598 12.061460324 -0.019688806    -0.000123956  0.082965280  0.036213097
    -0.121858017 -5.496597908 12.592451724    -0.000137205  0.000126915  0.079466724
  length of vectors
     4.980164785 12.063995469 13.740352192     0.200864256  0.090524259  0.079466943

VASP's OUTCAR for polymorph S14, relaxed in r2SCAN+D3(BJ)
  FREE ENERGIE OF THE ION-ELECTRON SYSTEM (eV)
  ---------------------------------------------------
  free  energy   TOTEN  =      -547.96812507 eV
  energy  without entropy=     -547.96812507  energy(sigma->0) =     -547.96812507
 Edisp (eV)   -2.27154
  in kB      -4.48770    -4.27298    -4.35656     0.09189     0.07251     0.02534
  external pressure =       -4.37 kB  Pullay stress =        0.00 kB
 VOLUME and BASIS-vectors are now :
 -----------------------------------------------------------------------------
  energy-cutoff  :      600.00
  volume of cell :      744.56
      direct lattice vectors                 reciprocal lattice vectors
     5.260870299  0.008593949  0.001897061     0.190032175  0.027488406  0.015361614
    -1.067663992  7.379743859  0.002155505    -0.000230924  0.135464846  0.026716601
    -1.002593011 -3.782770936 19.171636339    -0.000018778 -0.000017951  0.052155865
  length of vectors
     5.260877661  7.456576324 19.566966771     0.192623517  0.138074453  0.052155871

VASP's OUTCAR for polymorph S14, relaxed in r2SCAN+D4
  FREE ENERGIE OF THE ION-ELECTRON SYSTEM (eV)
  ---------------------------------------------------
  free  energy   TOTEN  =      -547.56748077 eV
  energy  without entropy=     -547.56748077  energy(sigma->0) =     -547.56748077
  Edisp (eV):   -1.85396
  in kB      -4.53580    -4.26582    -4.35297     0.17316     0.08234     0.06660
  external pressure =       -4.38 kB  Pullay stress =        0.00 kB
 VOLUME and BASIS-vectors are now :
 -----------------------------------------------------------------------------
  energy-cutoff  :      600.00
  volume of cell :      751.53
      direct lattice vectors                 reciprocal lattice vectors
     5.272938096  0.009849776  0.002809233     0.189588352  0.027352745  0.015285151
    -1.068386924  7.405605723 -0.000649829    -0.000266381  0.134996754  0.026671087
    -1.002485538 -3.803214365 19.240106180    -0.000027691  0.000000566  0.051973434
  length of vectors
     5.272948044  7.482275534 19.638001492     0.192160224  0.137606473  0.051973442

VASP's OUTCAR for polymorph S14, relaxed in r2SCAN+rVV10
  FREE ENERGIE OF THE ION-ELECTRON SYSTEM (eV)
  ---------------------------------------------------
  free  energy   TOTEN  =      -531.19422712 eV
  energy  without entropy=     -531.19422712  energy(sigma->0) =     -531.19422712
  in kB      -4.00794    -4.01522    -3.85966    -0.11400     0.04619     0.00676
  external pressure =       -3.96 kB  Pullay stress =        0.00 kB
 VOLUME and BASIS-vectors are now :
 -----------------------------------------------------------------------------
  energy-cutoff  :      600.00
  volume of cell :      713.54
      direct lattice vectors                 reciprocal lattice vectors
     5.203122813 -0.014537900  0.000517693     0.192268081  0.027691980  0.015731990
    -1.047512832  7.268836075  0.007298327     0.000381749  0.137601183  0.027327781
    -1.004653242 -3.744851272 18.870155616    -0.000005422 -0.000053979  0.052982733
  length of vectors
     5.203143148  7.343930438 19.264371574     0.194888061  0.140289126  0.052982760

VASP's OUTCAR for MoF6, relaxed in r2SCAN+D3(BJ)
  FREE ENERGIE OF THE ION-ELECTRON SYSTEM (eV)
  ---------------------------------------------------
  free  energy   TOTEN  =       -64.65857415 eV
  energy  without entropy=      -64.65857415  energy(sigma->0) =      -64.65857415
 Edisp (eV)   -0.31219
  in kB      -4.40086    -4.40086    -4.52294    -0.00000     0.00000     0.00000
  external pressure =       -4.44 kB  Pullay stress =        0.00 kB
 VOLUME and BASIS-vectors are now :
 -----------------------------------------------------------------------------
  energy-cutoff  :      600.00
  volume of cell :       97.03
      direct lattice vectors                 reciprocal lattice vectors
     2.480709346  4.296714626  0.000000000     0.201555253  0.116367980  0.073230794
    -2.480709346  4.296714626  0.000000000    -0.201555253  0.116367980  0.073230794
    -0.000000000 -2.864476417  4.551819215    -0.000000000 -0.000000000  0.219692381
  length of vectors
     4.961418692  4.961418692  5.378130094     0.243985196  0.243985196  0.219692381

VASP's OUTCAR for MoF6, relaxed in r2SCAN+D4
  FREE ENERGIE OF THE ION-ELECTRON SYSTEM (eV)
  ---------------------------------------------------
  free  energy   TOTEN  =       -64.61142240 eV
  energy  without entropy=      -64.61142240  energy(sigma->0) =      -64.61142240
  Edisp (eV):   -0.26287
  in kB      -3.99547    -3.99547    -4.14182    -0.00000     0.00000     0.00000
  external pressure =       -4.04 kB  Pullay stress =        0.00 kB
 VOLUME and BASIS-vectors are now :
 -----------------------------------------------------------------------------
  energy-cutoff  :      600.00
  volume of cell :       97.82
      direct lattice vectors                 reciprocal lattice vectors
     2.487419858  4.308337574  0.000000000     0.201011501  0.116054044  0.073039496
    -2.487419858  4.308337574  0.000000000    -0.201011501  0.116054044  0.073039496
    -0.000000000 -2.872225049  4.563740881    -0.000000000 -0.000000000  0.219118488
  length of vectors
     4.974839716  4.974839716  5.392347129     0.243328857  0.243328857  0.219118488

VASP's OUTCAR for MoF6, relaxed in r2SCAN+rVV10
  FREE ENERGIE OF THE ION-ELECTRON SYSTEM (eV)
  ---------------------------------------------------
  free  energy   TOTEN  =       -62.44877560 eV
  energy  without entropy=      -62.44877560  energy(sigma->0) =      -62.44877560
  in kB      -4.74625    -4.74625    -4.71221    -0.00000     0.00000     0.00000
  external pressure =       -4.73 kB  Pullay stress =        0.00 kB
 VOLUME and BASIS-vectors are now :
 -----------------------------------------------------------------------------
  energy-cutoff  :      600.00
  volume of cell :       93.39
      direct lattice vectors                 reciprocal lattice vectors
    -4.894803974  0.000000000 -0.000000000    -0.204298273 -0.117951663  0.148111963
     2.447401987 -4.239024588  0.000000000    -0.000000000 -0.235903326  0.074055982
     2.447401987  1.413008196  4.501099380    -0.000000000  0.000000000  0.222167945
  length of vectors
     4.894803974  4.894803974  5.314721468     0.278545388  0.247254257  0.222167945

VASP's OUTCAR for HfF4 (P4_2/m), relaxed in r2SCAN+D3(BJ)
  FREE ENERGIE OF THE ION-ELECTRON SYSTEM (eV)
  ---------------------------------------------------
  free  energy   TOTEN  =      -649.07811231 eV
  energy  without entropy=     -649.07811231  energy(sigma->0) =     -649.07811231
 Edisp (eV)   -2.26018
  in kB      -4.06997    -4.06997    -4.19628     0.00001     0.00000     0.00000
  external pressure =       -4.11 kB  Pullay stress =        0.00 kB
 VOLUME and BASIS-vectors are now :
 -----------------------------------------------------------------------------
  energy-cutoff  :      600.00
  volume of cell :      469.32
      direct lattice vectors                 reciprocal lattice vectors
     0.000000000  0.000000000  7.649797683     0.000000000  0.000000000  0.130722411
     7.832705124  0.000000000  0.000000000     0.127669813  0.000000000  0.000000000
     0.000000000  7.832705124  0.000000000     0.000000000  0.127669813  0.000000000
  length of vectors
     7.649797683  7.832705124  7.832705124     0.130722411  0.127669813  0.127669813

VASP's OUTCAR for HfF4 (P4_2/m), relaxed in r2SCAN+D4
  FREE ENERGIE OF THE ION-ELECTRON SYSTEM (eV)
  ---------------------------------------------------
  free  energy   TOTEN  =      -648.42968565 eV
  energy  without entropy=     -648.42968565  energy(sigma->0) =     -648.42968565
  Edisp (eV):   -1.60740
  in kB      -4.07909    -4.07909    -4.21025     0.00001     0.00000     0.00000
  external pressure =       -4.12 kB  Pullay stress =        0.00 kB
 VOLUME and BASIS-vectors are now :
 -----------------------------------------------------------------------------
  energy-cutoff  :      600.00
  volume of cell :      470.28
      direct lattice vectors                 reciprocal lattice vectors
     0.000000000  0.000000000  7.654624506     0.000000000  0.000000000  0.130639981
     7.838234193  0.000000000  0.000000000     0.127579755  0.000000000  0.000000000
     0.000000000  7.838234193  0.000000000     0.000000000  0.127579755  0.000000000
  length of vectors
     7.654624506  7.838234193  7.838234193     0.130639981  0.127579755  0.127579755

VASP's OUTCAR for HfF4 (P4_2/m), relaxed in r2SCAN+rVV10
  FREE ENERGIE OF THE ION-ELECTRON SYSTEM (eV)
  ---------------------------------------------------
  free  energy   TOTEN  =      -635.54596883 eV
  energy  without entropy=     -635.54596883  energy(sigma->0) =     -635.54596883
  in kB      -4.23211    -4.23211    -4.35946     0.00002     0.00000     0.00000
  external pressure =       -4.27 kB  Pullay stress =        0.00 kB
 VOLUME and BASIS-vectors are now :
 -----------------------------------------------------------------------------
  energy-cutoff  :      600.00
  volume of cell :      466.93
      direct lattice vectors                 reciprocal lattice vectors
     0.000000000  0.000000000  7.637840692     0.000000000  0.000000000  0.130927057
     7.818837245  0.000000000  0.000000000     0.127896255  0.000000000  0.000000000
     0.000000000  7.818837245  0.000000000     0.000000000  0.127896255  0.000000000
  length of vectors
     7.637840692  7.818837245  7.818837245     0.130927057  0.127896255  0.127896255

VASP's OUTCAR for MoF6 gas, relaxed in r2SCAN+D3(BJ)
  FREE ENERGIE OF THE ION-ELECTRON SYSTEM (eV)
  ---------------------------------------------------
  free  energy   TOTEN  =       -64.16712574 eV
  energy  without entropy=      -64.16712574  energy(sigma->0) =      -64.16712574
 Edisp (eV)   -0.03619
  in kB      -0.12373    -0.11532    -0.13084     0.00370    -0.01202     0.00174
  external pressure =       -0.12 kB  Pullay stress =        0.00 kB
 VOLUME and BASIS-vectors are now :
 -----------------------------------------------------------------------------
  energy-cutoff  :      600.00
  volume of cell :     3155.14
      direct lattice vectors                 reciprocal lattice vectors
    14.248370000  0.000000000  0.000000000     0.070183467 -0.000000000 -0.000000000
     0.000000000 14.718400000  0.000000000     0.000000000  0.067942168 -0.000000000
     0.000000000  0.000000000 15.045040000     0.000000000 -0.000000000  0.066467088
  length of vectors
    14.248370000 14.718400000 15.045040000     0.070183467  0.067942168  0.066467088

VASP's OUTCAR for MoF6 gas, relaxed in r2SCAN+D4
  FREE ENERGIE OF THE ION-ELECTRON SYSTEM (eV)
  ---------------------------------------------------
  free  energy   TOTEN  =       -64.16949012 eV
  energy  without entropy=      -64.16949012  energy(sigma->0) =      -64.16949012
  Edisp (eV):   -0.03715
  in kB      -0.11986    -0.10142    -0.12523     0.00539     0.00521     0.00204
  external pressure =       -0.12 kB  Pullay stress =        0.00 kB
 VOLUME and BASIS-vectors are now :
 -----------------------------------------------------------------------------
  energy-cutoff  :      600.00
  volume of cell :     3155.14
      direct lattice vectors                 reciprocal lattice vectors
    14.248370000 -0.000000000 -0.000000000     0.070183467 -0.000000000 -0.000000000
     0.000000000 14.718400000  0.000000000     0.000000000  0.067942168 -0.000000000
     0.000000000  0.000000000 15.045040000     0.000000000 -0.000000000  0.066467088
  length of vectors
    14.248370000 14.718400000 15.045040000     0.070183467  0.067942168  0.066467088

VASP's OUTCAR for MoF6 gas, relaxed in r2SCAN+rVV10
  FREE ENERGIE OF THE ION-ELECTRON SYSTEM (eV)
  ---------------------------------------------------
  free  energy   TOTEN  =       -61.87761752 eV
  energy  without entropy=      -61.87761752  energy(sigma->0) =      -61.87761752
  in kB      -0.13493    -0.12611    -0.14522     0.00295    -0.01028     0.00273
  external pressure =       -0.14 kB  Pullay stress =        0.00 kB
 VOLUME and BASIS-vectors are now :
 -----------------------------------------------------------------------------
  energy-cutoff  :      600.00
  volume of cell :     3155.14
      direct lattice vectors                 reciprocal lattice vectors
    14.248370000 -0.000000000 -0.000000000     0.070183467 -0.000000000 -0.000000000
     0.000000000 14.718400000  0.000000000     0.000000000  0.067942168 -0.000000000
     0.000000000  0.000000000 15.045040000     0.000000000 -0.000000000  0.066467088
  length of vectors
    14.248370000 14.718400000 15.045040000     0.070183467  0.067942168  0.066467088

VASP's OUTCAR for HfF4 (C2/c), relaxed in r2SCAN+D3(BJ)
  FREE ENERGIE OF THE ION-ELECTRON SYSTEM (eV)
  ---------------------------------------------------
  free  energy   TOTEN  =      -486.58090049 eV
  energy  without entropy=     -486.58090049  energy(sigma->0) =     -486.58090049
 Edisp (eV)   -1.66760
  in kB      -4.25569    -4.28085    -4.17135    -0.00000     0.00000     0.06080
  external pressure =       -4.24 kB  Pullay stress =        0.00 kB
 VOLUME and BASIS-vectors are now :
 -----------------------------------------------------------------------------
  energy-cutoff  :      600.00
  volume of cell :      357.34
      direct lattice vectors                 reciprocal lattice vectors
    -4.527200426 -0.000000000  6.172309806    -0.000098841  0.000000000  0.161941406
     5.855677523 -4.941200437  0.003574028     0.085349007 -0.101189985  0.062600886
     5.855677523  4.941200437  0.003574028     0.085349007  0.101189985  0.062600886
  length of vectors
     7.654603323  7.661881870  7.661881870     0.161941436  0.146433388  0.146433388

VASP's OUTCAR for HfF4 (C2/c), relaxed in r2SCAN+D4
  FREE ENERGIE OF THE ION-ELECTRON SYSTEM (eV)
  ---------------------------------------------------
  free  energy   TOTEN  =      -486.10656729 eV
  energy  without entropy=     -486.10656729  energy(sigma->0) =     -486.10656729
  Edisp (eV):   -1.19107
  in kB      -4.32476    -4.36487    -4.20906    -0.00000     0.00000     0.07880
  external pressure =       -4.30 kB  Pullay stress =        0.00 kB
 VOLUME and BASIS-vectors are now :
 -----------------------------------------------------------------------------
  energy-cutoff  :      600.00
  volume of cell :      357.89
      direct lattice vectors                 reciprocal lattice vectors
    -4.528102847 -0.000000000  6.175530925    -0.000132936  0.000000000  0.161831924
     5.858530656 -4.942982391  0.004812452     0.085294258 -0.101153506  0.062540562
     5.858530656  4.942982391  0.004812452     0.085294258  0.101153506  0.062540562
  length of vectors
     7.657734495  7.665212295  7.665212295     0.161831979  0.146350484  0.146350484

VASP's OUTCAR for HfF4 (C2/c), relaxed in r2SCAN+rVV10
  FREE ENERGIE OF THE ION-ELECTRON SYSTEM (eV)
  ---------------------------------------------------
  free  energy   TOTEN  =      -476.40129990 eV
  energy  without entropy=     -476.40129990  energy(sigma->0) =     -476.40129990
  in kB      -4.11100    -4.02098    -4.18413     0.00000    -0.00000    -0.12080
  external pressure =       -4.11 kB  Pullay stress =        0.00 kB
 VOLUME and BASIS-vectors are now :
 -----------------------------------------------------------------------------
  energy-cutoff  :      600.00
  volume of cell :      356.11
      direct lattice vectors                 reciprocal lattice vectors
    -4.518548359  0.000000000  6.170442401     0.000196726 -0.000000000  0.162206995
     5.849290290 -4.937586707 -0.007094080     0.085556441 -0.101264044  0.062652058
     5.849290290  4.937586707 -0.007094080     0.085556441  0.101264044  0.062652058
  length of vectors
     7.647982655  7.654672411  7.654672411     0.162207114  0.146627391  0.146627391
